# Self-consistent phonons for F1-8: Cs3MgZnNiF9

Its self-consistent runs, the preliminary ones and those for corrections included. Energies and band edges depend on the cutoff and k-points, and different programs and functionals share no zero. A gap that is reported also takes in k-points off these meshes
| Program | Functional | Cutoff (eV) | Cell | Å³/atom | k-points | Energy (eV) | Band edges on its mesh (eV) | Pressure (GPa) | Largest force (eV/Å) |
| --- | --- | --- | --- | --- | --- | --- | --- | --- | --- |
| Our DFT code | r2scan+rvv10 (spin) | 500 | Cs6Mg2Zn2Ni2F18 | 15.869 | 11 | −70898.55021 | 5.1601 8.7783 | −0.026 | 0.0607 |
| Our DFT code | r2scan+rvv10 (spin) | 500 | Cs6Mg2Zn2Ni2F18 | 15.866 | 11 | −70898.55177 | 5.1792 8.8012 | −0.001 | 0.0083 |
| Our DFT code | r2scan+rvv10 (spin) | 500 | Cs6Mg2Zn2Ni2F18 | 15.866 | 31 | −70898.55169 | 5.1792 8.8012 | −0.001 | 0.0083 |
| Our DFT code | r2scan+rvv10 (spin) | 500 | Cs6Mg2Zn2Ni2F18 | 15.866 | 6 | −70898.55188 | 5.1760 8.8144 | −0.002 | 0.0083 |
| Our DFT code | r2scan+rvv10 (spin) | 500 | Cs18Mg6Zn6Ni6F54 | 16.704 | 2 | −212684.72218 | 5.1956 7.2315 | −0.539 | 3.6454 |
| Our DFT code | r2scan+rvv10 (spin) | 500 | Cs18Mg6Zn6Ni6F54 | 16.704 | 2 | −212685.56285 | 5.1922 7.2273 | −0.600 | 2.9687 |
| Our DFT code | r2scan+rvv10 (spin) | 500 | Cs18Mg6Zn6Ni6F54 | 16.704 | 2 | −212684.55720 | 5.3032 7.3085 | 0.032 | 3.5684 |
| Our DFT code | r2scan+rvv10 (spin) | 500 | Cs18Mg6Zn6Ni6F54 | 16.704 | 2 | −212683.71020 | 5.0073 6.4552 | −0.354 | 4.5736 |
| Our DFT code | r2scan+rvv10 (spin) | 500 | Cs18Mg6Zn6Ni6F54 | 16.704 | 2 | −212686.19523 | 5.0333 7.4528 | −1.315 | 3.8729 |
| Our DFT code | r2scan+rvv10 (spin) | 500 | Cs18Mg6Zn6Ni6F54 | 16.704 | 2 | −212686.67053 | 4.6784 7.4457 | −0.902 | 3.3307 |
| Our DFT code | r2scan+rvv10 (spin) | 500 | Cs18Mg6Zn6Ni6F54 | 16.704 | 2 | −212683.04086 | 5.6360 7.5824 | 0.505 | 8.7743 |
| Our DFT code | r2scan+rvv10 (spin) | 500 | Cs18Mg6Zn6Ni6F54 | 16.704 | 2 | −212684.64640 | 4.6116 7.1001 | −1.114 | 2.9251 |
| Our DFT code | r2scan+rvv10 (spin) | 500 | Cs18Mg6Zn6Ni6F54 | 16.704 | 2 | −212685.00987 | 5.1018 7.1022 | −0.191 | 3.4006 |
| Our DFT code | r2scan+rvv10 (spin) | 500 | Cs18Mg6Zn6Ni6F54 | 16.704 | 2 | −212684.08578 | 5.1668 7.2964 | −0.055 | 4.1713 |
| Our DFT code | r2scan+rvv10 (spin) | 500 | Cs18Mg6Zn6Ni6F54 | 16.704 | 2 | −212683.00506 | 4.8068 7.1646 | −0.621 | 4.0048 |
| Our DFT code | r2scan+rvv10 (spin) | 500 | Cs18Mg6Zn6Ni6F54 | 16.704 | 2 | −212684.57199 | 5.2898 7.3077 | −1.130 | 3.5697 |
| Our DFT code | r2scan+rvv10 (spin) | 500 | Cs18Mg6Zn6Ni6F54 | 16.704 | 2 | −212684.27762 | 5.4746 7.4243 | 0.194 | 4.2437 |
| Our DFT code | r2scan+rvv10 (spin) | 500 | Cs18Mg6Zn6Ni6F54 | 16.704 | 2 | −212684.26792 | 5.5926 6.8230 | −0.717 | 3.9103 |
